# A shear to the peak of the stress for F1-1: Hf8GaMo4

Its self-consistent runs, the preliminary ones and those for corrections included. Energies and band edges depend on the cutoff and k-points, and different programs and functionals share no zero
| Program | Functional | Cutoff (eV) | Cell | Å³/atom | k-points | Energy (eV) | Pressure (GPa) | Largest force (eV/Å) |
| --- | --- | --- | --- | --- | --- | --- | --- | --- |
| Our DFT code | r2scan+rvv10 | 500 | Hf16Mo8Ga2 | 19.609 | 24 | −298995.20576 | 0.000 | 0.0098 |
| Our DFT code | r2scan+rvv10 | 500 | Hf16Mo8Ga2 | 19.609 | 39 | −298995.20761 | −0.007 | 0.0117 |
| Our DFT code | r2scan+rvv10 | 500 | Hf16Mo8Ga2 | 19.609 | 44 | −298995.19625 | −0.015 | 0.0006 |
| Our DFT code | r2scan+rvv10 | 500 | Hf16Mo8Ga2 | 19.805 | 44 | −298995.15886 | −1.384 | 0.0017 |
| Our DFT code | r2scan+rvv10 | 500 | Hf16Mo8Ga2 | 19.805 | 44 | −298995.16019 | −1.358 | 0.0014 |
| Our DFT code | r2scan+rvv10 | 500 | Hf16Mo8Ga2 | 19.805 | 44 | −298995.15759 | −1.385 | 0.0017 |
| Our DFT code | r2scan+rvv10 | 500 | Hf16Mo8Ga2 | 19.607 | 44 | −298995.19625 | 0.002 | 0.0007 |
| Our DFT code | r2scan+rvv10 | 500 | Hf16Mo8Ga2 | 19.600 | 44 | −298995.02604 | 0.050 | 0.0003 |
| Our DFT code | r2scan+rvv10 | 500 | Hf16Mo8Ga2 | 19.606 | 44 | −298995.02637 | 0.009 | 0.0004 |
| Our DFT code | r2scan+rvv10 | 500 | Hf16Mo8Ga2 | 19.604 | 44 | −298994.51927 | −0.014 | 0.0014 |
| Our DFT code | r2scan+rvv10 | 500 | Hf16Mo8Ga2 | 19.604 | 44 | −298994.52023 | −0.018 | 0.0010 |
| Our DFT code | r2scan+rvv10 | 500 | Hf16Mo8Ga2 | 19.601 | 44 | −298994.52013 | 0.001 | 0.0011 |
| Our DFT code | r2scan+rvv10 | 500 | Hf16Mo8Ga2 | 19.595 | 68 | −298993.80845 | −0.128 | 0.0088 |
| Our DFT code | r2scan+rvv10 | 500 | Hf16Mo8Ga2 | 19.579 | 68 | −298993.81117 | −0.031 | 0.0062 |
| Our DFT code | r2scan+rvv10 | 500 | Hf16Mo8Ga2 | 19.574 | 68 | −298993.81083 | 0.005 | 0.0085 |
| Our DFT code | r2scan+rvv10 | 500 | Hf16Mo8Ga2 | 19.544 | 68 | −298993.06680 | −0.047 | 0.0043 |
| Our DFT code | r2scan+rvv10 | 500 | Hf16Mo8Ga2 | 19.536 | 68 | −298993.06471 | 0.009 | 0.0064 |
| Our DFT code | r2scan+rvv10 | 500 | Hf16Mo8Ga2 | 19.536 | 68 | −298993.06299 | 0.006 | 0.0071 |
| Our DFT code | r2scan+rvv10 | 500 | Hf16Mo8Ga2 | 19.495 | 68 | −298992.24711 | 0.357 | 0.0067 |
| Our DFT code | r2scan+rvv10 | 500 | Hf16Mo8Ga2 | 19.539 | 68 | −298992.25271 | 0.057 | 0.0024 |
| Our DFT code | r2scan+rvv10 | 500 | Hf16Mo8Ga2 | 19.549 | 68 | −298992.25034 | −0.019 | 0.0073 |
| Our DFT code | r2scan+rvv10 | 500 | Hf16Mo8Ga2 | 19.558 | 68 | −298991.33419 | 0.494 | 0.0040 |
| Our DFT code | r2scan+rvv10 | 500 | Hf16Mo8Ga2 | 19.622 | 68 | −298991.32273 | 0.099 | 0.0033 |
| Our DFT code | r2scan+rvv10 | 500 | Hf16Mo8Ga2 | 19.639 | 68 | −298991.31166 | −0.011 | 0.0078 |
| Our DFT code | r2scan+rvv10 | 500 | Hf16Mo8Ga2 | 19.721 | 68 | −298990.35723 | −0.073 | 0.0083 |
| Our DFT code | r2scan+rvv10 | 500 | Hf16Mo8Ga2 | 19.708 | 68 | −298990.44318 | 0.082 | 0.0036 |
| Our DFT code | r2scan+rvv10 | 500 | Hf16Mo8Ga2 | 19.720 | 68 | −298990.44738 | 0.058 | 0.0031 |
| Our DFT code | r2scan+rvv10 | 500 | Hf16Mo8Ga2 | 19.732 | 68 | −298990.44834 | 0.004 | 0.0101 |
| Our DFT code | r2scan+rvv10 | 500 | Hf16Mo8Ga2 | 19.594 | 68 | −298991.78505 | 0.004 | 0.0086 |
| Our DFT code | r2scan+rvv10 | 500 | Hf16Mo8Ga2 | 19.595 | 68 | −298991.78291 | −0.001 | 0.0114 |
| Our DFT code | r2scan+rvv10 | 500 | Hf16Mo8Ga2 | 19.681 | 68 | −298990.83098 | −0.053 | 0.0086 |
| Our DFT code | r2scan+rvv10 | 500 | Hf16Mo8Ga2 | 19.672 | 68 | −298990.85432 | 0.018 | 0.0050 |
| Our DFT code | r2scan+rvv10 | 500 | Hf16Mo8Ga2 | 19.675 | 68 | −298990.85261 | −0.000 | 0.0065 |
| Our DFT code | r2scan+rvv10 | 500 | Hf16Mo8Ga2 | 19.572 | 68 | −298992.01857 | −0.014 | 0.0039 |
